# Searches of neighbouring compositions: GdTc4Pt12

DFT here is VASP in r²SCAN+rVV10. “The potential” is a learned interatomic potential.

Tc3Pt7, as DFT relaxed it:
P4/m; a 6.170, b 6.170, c 7.791, α 90.0, β 90.0, γ 90.0
Tc 4k 0.093 0.726 0.500
Tc 2g 0.000 0.000 0.268
Pt 4j 0.298 0.094 0.000
Pt 8l 0.802 0.606 0.258
Pt 1d 0.500 0.500 0.500
Pt 1c 0.500 0.500 0.000
Tc has 12 neighbours at 2.53–3.01 Å; Pt has 12 neighbours at 2.69–2.87 Å.

The relaxation of Tc3Pt7 on the coarser k-mesh, printed by the script:
step   energy/eV  volume/Å³  force/(eV/Å)  pressure/GPa  cycles
   1  -874.96207    295.474        0.8547        -0.064      21
   2  -875.05902    296.496        0.0579         0.126      16
   3  -875.05891    296.571        0.0097         0.008      19

VASP's OSZICAR for Tc3Pt7, on the final 6×6×5 k-mesh:
       N       E                     dE             d eps       ncg     rms          rms(c)
DAV:   1    -0.876111613846E+03   -0.87611E+03   -0.74918E+00 18224   0.135E+01    0.203E+01
DAV:   2    -0.877284335566E+03   -0.11727E+01   -0.11130E+01 21288   0.170E+01    0.169E+01
DAV:   3    -0.875051413994E+03    0.22329E+01   -0.50301E+00 20216   0.112E+01    0.577E+00
DAV:   4    -0.875417540668E+03   -0.36613E+00   -0.16942E+00 19296   0.650E+00    0.525E+00
DAV:   5    -0.875114783011E+03    0.30276E+00   -0.54499E-01 19000   0.474E+00    0.223E+00
DAV:   6    -0.875120656609E+03   -0.58736E-02   -0.11430E-01 18672   0.171E+00    0.145E+00
DAV:   7    -0.875120874504E+03   -0.21789E-03   -0.21513E-02 16272   0.705E-01    0.743E-01
DAV:   8    -0.875121327783E+03   -0.45328E-03   -0.42057E-03 18792   0.289E-01    0.490E-01
DAV:   9    -0.875121469144E+03   -0.14136E-03   -0.35569E-03 19472   0.316E-01    0.288E-01
DAV:  10    -0.875121108342E+03    0.36080E-03   -0.10353E-03 17880   0.169E-01    0.103E-01
DAV:  11    -0.875121092043E+03    0.16299E-04   -0.22502E-04 16128   0.687E-02    0.751E-02
DAV:  12    -0.875121089273E+03    0.27696E-05   -0.46194E-05 11888   0.285E-02
   1 F= -.87512109E+03 E0= -.87509070E+03  d E =-.607810E-01

Gd2Pt7, as DFT relaxed it:
C2/c; a 5.263, b 9.125, c 13.448, α 90.0, β 97.6, γ 90.0
Gd 8f 0.552 0.091 0.388
Pt 8f 0.750 0.333 0.251
Pt 4e 0.000 0.083 0.250
Pt 8f 0.558 0.419 0.424
Pt 8f 0.938 0.255 0.077
Gd has 16 neighbours at 3.03–3.68 Å; Pt has 9 or 12 neighbours at 2.63–3.27 Å.

The relaxation of Gd2Pt7 on the coarser k-mesh, printed by the script:
step   energy/eV  volume/Å³  force/(eV/Å)  pressure/GPa  cycles
   1  -892.23106    317.447        0.1524          1.43      23
   2  -892.25477     320.01        0.0185         0.061      18
   3  -892.25531    320.218        0.0039        -0.129      16
   4  -892.25516    320.067        0.0033         0.088      18
   5  -892.25533     320.13        0.0005         -0.06      21
   6  -892.28708    320.129        0.1034        -0.086      21
   7  -892.29804    319.791        0.0156         0.072      13
   8  -892.29817    319.859         0.001         0.163      13
   9  -892.29829    320.094        0.0032         0.158      14
  10  -892.29152    321.674        0.0107        -1.043      18
  11  -892.29795    320.305        0.0019        -0.301      20
  12  -892.29825    320.157        0.0017         0.133      18
  13  -892.29794    320.283        0.0011        -0.322      17
  14  -892.29813    320.195        0.0006         0.232      16
  15  -892.29696    320.662        0.0061        -0.458      17
  16  -892.29786     320.35        0.0009         -0.31      21
  17  -892.29804    320.261        0.0005        -0.176      21
  18  -892.29806    320.233        0.0003        -0.171      22
  19  -892.29841    320.091        0.0006        -0.052      19

VASP's OSZICAR for Gd2Pt7, on the final 7×7×3 k-mesh:
       N       E                     dE             d eps       ncg     rms          rms(c)
DAV:   1     0.736064456407E+04    0.73606E+04   -0.18588E+05 49910   0.288E+03
DAV:   2     0.501807557227E+03   -0.68588E+04   -0.64105E+04 43050   0.988E+02
DAV:   3    -0.845559346420E+03   -0.13474E+04   -0.12380E+04 39490   0.376E+02
DAV:   4    -0.106279828431E+04   -0.21724E+03   -0.17796E+03 45315   0.143E+02
DAV:   5    -0.108917136595E+04   -0.26373E+02   -0.24879E+02 59280   0.522E+01
DAV:   6    -0.109041123646E+04   -0.12399E+01   -0.12234E+01 66920   0.125E+01    0.349E+02
DAV:   7    -0.885908842517E+03    0.20450E+03   -0.10376E+02 49185   0.414E+01    0.230E+02
DAV:   8    -0.891792430876E+03   -0.58836E+01   -0.22058E+01 53950   0.337E+01    0.146E+02
DAV:   9    -0.890808985409E+03    0.98345E+00   -0.77182E+00 49145   0.195E+01    0.875E+01
DAV:  10    -0.891755285507E+03   -0.94630E+00   -0.14930E+00 60960   0.684E+00    0.531E+01
DAV:  11    -0.892271029156E+03   -0.51574E+00   -0.11762E+00 53540   0.720E+00    0.211E+01
DAV:  12    -0.892293504691E+03   -0.22476E-01   -0.14685E-01 57390   0.117E+00    0.142E+01
DAV:  13    -0.892315728553E+03   -0.22224E-01   -0.49584E-02 49040   0.654E-01    0.841E+00
DAV:  14    -0.892326918449E+03   -0.11190E-01   -0.45180E-02 58330   0.189E+00    0.250E+00
DAV:  15    -0.892327817740E+03   -0.89929E-03   -0.10808E-02 58785   0.448E-01    0.148E+00
DAV:  16    -0.892328033112E+03   -0.21537E-03   -0.12557E-03 56980   0.113E-01    0.670E-01
DAV:  17    -0.892328087188E+03   -0.54076E-04   -0.26445E-04 52110   0.484E-02    0.335E-01
DAV:  18    -0.892328108558E+03   -0.21370E-04   -0.85167E-05 45800   0.359E-02    0.113E-01
DAV:  19    -0.892328111117E+03   -0.25588E-05   -0.79091E-06 24135   0.241E-02
   1 F= -.89232811E+03 E0= -.89229853E+03  d E =-.591720E-01  mag=    28.1934

Tc2Pt, as DFT relaxed it:
P21/m; a 5.520, b 4.361, c 7.272, α 90.0, β 101.5, γ 90.0
Tc 2e 0.393 0.750 0.550
Tc 2e 0.940 0.250 0.786
Tc 2e 0.790 0.250 0.106
Tc 2e 0.734 0.750 0.893
Pt 2e 0.893 0.750 0.559
Pt 2e 0.556 0.750 0.218
Tc has 12 neighbours at 2.62–2.89 Å; Pt has 12 neighbours at 2.70–2.84 Å.

The relaxation of Tc2Pt on the coarser k-mesh, printed by the script:
step   energy/eV  volume/Å³  force/(eV/Å)  pressure/GPa  cycles
   1  -415.29963    172.275        0.3847        -1.909      13
   2  -415.32866    171.396        0.0322         0.237      18
   3  -415.32946    171.523        0.0121         0.009      17
   4  -415.31394    171.523        0.1111        -0.014      13
   5  -415.31759    171.533        0.0408         0.027      15
   6   -415.3179    171.541        0.0061        -0.026      18

VASP's OSZICAR for Tc2Pt, on the final 8×6×5 k-mesh:
       N       E                     dE             d eps       ncg     rms          rms(c)
DAV:   1    -0.418106346720E+03   -0.41811E+03   -0.82381E+00 27856   0.232E+01    0.172E+01
DAV:   2    -0.424965373407E+03   -0.68590E+01   -0.43829E+01 27936   0.399E+01    0.223E+01
DAV:   3    -0.414478163996E+03    0.10487E+02   -0.22727E+01 27848   0.285E+01    0.322E+00
DAV:   4    -0.415474904621E+03   -0.99674E+00   -0.29678E+00 26208   0.942E+00    0.468E+00
DAV:   5    -0.415326440302E+03    0.14846E+00   -0.52757E-01 26856   0.596E+00    0.292E+00
DAV:   6    -0.415333938470E+03   -0.74982E-02   -0.85311E-02 26944   0.195E+00    0.161E+00
DAV:   7    -0.415334657149E+03   -0.71868E-03   -0.28137E-02 27064   0.136E+00    0.661E-01
DAV:   8    -0.415332410399E+03    0.22468E-02   -0.14380E-02 27624   0.104E+00    0.468E-01
DAV:   9    -0.415331412898E+03    0.99750E-03   -0.39418E-03 27523   0.502E-01    0.291E-01
DAV:  10    -0.415331488272E+03   -0.75375E-04   -0.10982E-03 26840   0.203E-01    0.731E-02
DAV:  11    -0.415331511766E+03   -0.23494E-04   -0.12418E-04 28793   0.833E-02    0.468E-02
DAV:  12    -0.415331516358E+03   -0.45912E-05   -0.22977E-05 19528   0.365E-02    0.180E-02
DAV:  13    -0.415331517421E+03   -0.10632E-05   -0.62878E-06 12085   0.176E-02
   1 F= -.41533152E+03 E0= -.41531790E+03  d E =-.272405E-01

Tc3Pt4, as DFT relaxed it:
R-3; a 7.301, b 7.301, c 26.711, α 90.0, β 90.0, γ 120.0
Tc 18f 0.114 0.493 0.546
Tc 18f 0.282 0.436 0.625
Pt 6c 0.000 0.000 0.624
Pt 18f 0.041 0.242 0.459
Pt 18f 0.862 0.291 0.625
Pt 6c 0.333 0.667 0.462
Tc has 12 neighbours at 2.54–3.02 Å; Pt has 12 neighbours at 2.69–2.93 Å.

The relaxation of Tc3Pt4 on the coarser k-mesh, printed by the script:
step    energy/eV  volume/Å³  force/(eV/Å)  pressure/GPa  cycles
   1  -1135.10574    410.189        0.6392        -0.536      14
   2  -1135.22307    410.853        0.0573         0.162      18
   3  -1135.22386    411.075        0.0141         0.021      20

VASP's OSZICAR for Tc3Pt4, on the final 6×6×4 k-mesh:
       N       E                     dE             d eps       ncg     rms          rms(c)
DAV:   1    -0.119068516008E+04   -0.11907E+04   -0.81255E+01 46576   0.490E+01    0.522E+01
DAV:   2    -0.142317853753E+04   -0.23249E+03   -0.83365E+02 47960   0.138E+02    0.109E+02
DAV:   3    -0.114276108363E+04    0.28042E+03   -0.31781E+02 45256   0.600E+01    0.397E+01
DAV:   4    -0.113882440481E+04    0.39367E+01   -0.39763E+01 43144   0.200E+01    0.280E+01
DAV:   5    -0.113759715597E+04    0.12272E+01   -0.53556E+00 45312   0.686E+00    0.224E+01
DAV:   6    -0.113720020252E+04    0.39695E+00   -0.64109E-01 41000   0.248E+00    0.186E+01
DAV:   7    -0.113560084404E+04    0.15994E+01   -0.21688E+00 45640   0.603E+00    0.107E+01
DAV:   8    -0.113536793567E+04    0.23291E+00   -0.71808E-01 40152   0.267E+00    0.832E+00
DAV:   9    -0.113528399005E+04    0.83946E-01   -0.32983E-01 43840   0.232E+00    0.608E+00
DAV:  10    -0.113524838162E+04    0.35608E-01   -0.10386E-01 42552   0.129E+00    0.531E+00
DAV:  11    -0.113524195133E+04    0.64303E-02   -0.47160E-02 43520   0.774E-01    0.420E+00
DAV:  12    -0.113524044004E+04    0.15113E-02   -0.11815E-02 38432   0.407E-01    0.311E+00
DAV:  13    -0.113524006322E+04    0.37682E-03   -0.24843E-03 41856   0.178E-01    0.242E+00
DAV:  14    -0.113524027886E+04   -0.21565E-03   -0.29653E-03 41776   0.181E-01    0.139E+00
DAV:  15    -0.113524006997E+04    0.20889E-03   -0.16226E-03 40264   0.187E-01    0.995E-01
DAV:  16    -0.113523981812E+04    0.25185E-03   -0.68833E-04 40304   0.109E-01    0.543E-01
DAV:  17    -0.113523978078E+04    0.37335E-04   -0.21141E-04 36816   0.576E-02    0.210E-01
DAV:  18    -0.113523978545E+04   -0.46675E-05   -0.41898E-05 27288   0.268E-02
   1 F= -.11352398E+04 E0= -.11352022E+04  d E =-.750876E-01

Tc3Pt, as DFT relaxed it:
P63/mmc; a 5.500, b 5.500, c 4.356, α 90.0, β 90.0, γ 120.0
Tc 6h 0.158 0.316 0.250
Pt 2d 0.333 0.667 0.750
Tc has 12 neighbours at 2.61–2.89 Å; Pt has 12 neighbours at 2.74–2.75 Å.

The relaxation of Tc3Pt on the coarser k-mesh, printed by the script:
step   energy/eV  volume/Å³  force/(eV/Å)  pressure/GPa  cycles
   1  -260.27409    116.165         0.399        -6.555      10
   2  -260.33375    113.491        0.1008         1.893      14
   3  -260.34013    114.106        0.0133        -0.038      18
   4  -260.33997    114.112        0.0029        -0.052      15

VASP's OSZICAR for Tc3Pt, on the final 8×7×7 k-mesh:
       N       E                     dE             d eps       ncg     rms          rms(c)
DAV:   1    -0.260372260495E+03   -0.26037E+03   -0.12506E+00  6888   0.797E+00    0.118E+01
DAV:   2    -0.260374184408E+03   -0.19239E-02   -0.96815E-02  9528   0.267E+00    0.343E+00
DAV:   3    -0.260375010720E+03   -0.82631E-03   -0.99000E-03  8056   0.660E-01    0.113E+00
DAV:   4    -0.260374559978E+03    0.45074E-03   -0.28181E-03  9664   0.557E-01    0.573E-01
DAV:   5    -0.260374602009E+03   -0.42031E-04   -0.46081E-04  8328   0.140E-01    0.124E-01
DAV:   6    -0.260374600786E+03    0.12230E-05   -0.12546E-04  9808   0.666E-02    0.151E-01
DAV:   7    -0.260374605043E+03   -0.42573E-05   -0.74951E-06  5792   0.217E-02    0.103E-01
DAV:   8    -0.260374613723E+03   -0.86796E-05   -0.25861E-06  3784   0.129E-02    0.643E-03
DAV:   9    -0.260374614635E+03   -0.91178E-06   -0.88450E-07  3656   0.923E-03
   1 F= -.26037461E+03 E0= -.26036596E+03  d E =-.173093E-01

TcPt3, as DFT relaxed it:
P4/mmm; a 2.729, b 2.729, c 7.947, α 90.0, β 90.0, γ 90.0
Tc 1c 0.500 0.500 0.000
Pt 2g 0.000 0.000 0.763
Pt 1d 0.500 0.500 0.500
Tc has 12 neighbours at 2.70–2.73 Å; Pt has 12 neighbours at 2.70–2.84 Å.

The relaxation of TcPt3 on the coarser k-mesh, printed by the script:
step   energy/eV  volume/Å³  force/(eV/Å)  pressure/GPa  cycles
   1  -179.88661     60.084        0.0393        -4.981      11
   2  -179.91072     58.908        0.0265         0.692      16
   3  -179.91162     59.039        0.0015         0.028      13
   4  -179.85906     59.039        0.1117         0.495      13
   5  -179.86202     59.179        0.0059        -0.029      14

VASP's OSZICAR for TcPt3, on the final 12×12×4 k-mesh:
       N       E                     dE             d eps       ncg     rms          rms(c)
DAV:   1    -0.179946668561E+03   -0.17995E+03   -0.10951E+00  9552   0.821E+00    0.970E+00
DAV:   2    -0.180009494024E+03   -0.62825E-01   -0.14872E+00 11144   0.700E+00    0.645E+00
DAV:   3    -0.179972615268E+03    0.36879E-01   -0.13581E+00 12264   0.799E+00    0.369E+00
DAV:   4    -0.179936138638E+03    0.36477E-01   -0.11065E+00 11752   0.580E+00    0.281E+00
DAV:   5    -0.179862683308E+03    0.73455E-01   -0.14839E-01 11328   0.274E+00    0.407E-01
DAV:   6    -0.179869199004E+03   -0.65157E-02   -0.12610E-02 11000   0.669E-01    0.382E-01
DAV:   7    -0.179869189249E+03    0.97547E-05   -0.64554E-04 10256   0.194E-01    0.264E-01
DAV:   8    -0.179869247290E+03   -0.58042E-04   -0.16227E-04  9384   0.889E-02    0.809E-02
DAV:   9    -0.179869215336E+03    0.31955E-04   -0.51496E-05  9680   0.565E-02    0.286E-02
DAV:  10    -0.179869212826E+03    0.25095E-05   -0.15173E-05  9624   0.241E-02    0.181E-02
DAV:  11    -0.179869213640E+03   -0.81385E-06   -0.13589E-06  5440   0.985E-03
   1 F= -.17986921E+03 E0= -.17986202E+03  d E =-.143818E-01

Tc, as DFT relaxed it:
P63/mmc; a 2.730, b 2.730, c 4.379, α 90.0, β 90.0, γ 120.0
Tc 2c 0.333 0.667 0.250
Tc has 12 neighbours at 2.70–2.73 Å.

The relaxation of Tc on the coarser k-mesh, printed by the script:
step  energy/eV  volume/Å³  force/(eV/Å)  pressure/GPa  cycles
   1  -51.90568      28.74             0        -5.206       7
   2  -51.91466     28.203             0          0.66      11
   3  -51.91521     28.245             0         0.195       9
   4   -51.9153     28.268             0        -0.101       9

VASP's OSZICAR for Tc, on the final 14×14×8 k-mesh:
       N       E                     dE             d eps       ncg     rms          rms(c)
DAV:   1    -0.519295006631E+02   -0.51930E+02   -0.19715E-01  8024   0.536E+00    0.528E-01
DAV:   2    -0.519295679541E+02   -0.67291E-04   -0.17647E-02 10308   0.169E+00    0.230E-01
DAV:   3    -0.519294933641E+02    0.74590E-04   -0.10573E-03 10196   0.379E-01    0.917E-02
DAV:   4    -0.519294750312E+02    0.18333E-04   -0.54141E-05  8544   0.727E-02    0.241E-02
DAV:   5    -0.519294665167E+02    0.85146E-05   -0.73567E-06  8072   0.218E-02    0.349E-03
DAV:   6    -0.519294685060E+02   -0.19894E-05   -0.10614E-06  7036   0.896E-03    0.983E-04
DAV:   7    -0.519294680442E+02    0.46189E-06   -0.10388E-07  4448   0.494E-03
   1 F= -.51929468E+02 E0= -.51924201E+02  d E =-.105347E-01

The lowest states of the two searches for Tc3Pt7, in the potential:
group  atoms  Å³/atom  meV/atom
P4/m      20    14.77       0.0
P4        20    14.73      11.7
Cm        20    14.72      13.8
Cm        20    14.74      14.7
Pm        20    14.74      15.1
C2/m      20    14.75      16.2
Cm        20    14.75      18.2
Cm        20    14.73      19.2
Cm        20    14.75      19.4
P1        20    14.75      21.2
Pm        20    14.75      22.1
Pm        20    14.74      23.0

The lowest of them:
P4/m; a 6.157, b 6.157, c 7.794, α 90.0, β 90.0, γ 90.0
Tc 4k 0.094 0.720 0.500
Tc 2g 0.000 0.000 0.264
Pt 4j 0.298 0.095 0.000
Pt 8l 0.802 0.605 0.257
Pt 1d 0.500 0.500 0.500
Pt 1c 0.500 0.500 0.000
Tc has 12 neighbours at 2.57–2.95 Å; Pt has 12 neighbours at 2.70–2.84 Å.

The lowest states of the two searches for Tc2Pt5, in the potential:
group  atoms  Å³/atom  meV/atom
C2/m      21    14.77       0.0
Cm        21    14.77       0.9
P1        21    14.77       1.2
Cm        21    14.77       1.4
P1        21    14.77       3.7
Cm        21    14.76       3.8
P1        14    14.77       4.3
P1        14    14.77       4.3
Cm        21    14.76       4.8
P1        21    14.77       5.0
Cm        21    14.76       6.2
Cm        21    14.77       6.4

The lowest of them:
C2/m; a 14.085, b 3.876, c 11.374, α 90.0, β 92.7, γ 90.0
Tc 4i 0.645 0.000 0.722
Tc 4i 0.754 0.500 0.808
Tc 4i 0.577 0.500 0.852
Pt 4i 0.829 0.000 0.669
Pt 4i 0.523 0.500 0.623
Pt 4i 0.955 0.500 0.765
Pt 4i 0.688 0.000 0.952
Pt 4i 0.881 0.000 0.906
Pt 2b 0.000 0.500 0.000
Pt 4i 0.787 0.000 0.424
Pt 4i 0.904 0.500 0.520
Tc has 12 neighbours at 2.56–2.89 Å; Pt has 12 neighbours at 2.66–2.89 Å.

The lowest states of the two searches for Tc3Pt4, in the potential:
group  atoms  Å³/atom  meV/atom
R-3       28    14.65       0.0
R-3       28    14.65       0.0
P63/m     14    14.62       4.4
P63/m     14    14.62       4.4
P-1       14    14.68       7.8
Cm        21    14.63      11.4
P1        28    14.64      13.1
P1        28    14.64      13.1
P1        28    14.64      15.2
P1        28    14.64      17.7
Cm        21    14.63      17.9
P1        28    14.64      21.2

The lowest of them:
R-3; a 7.288, b 7.288, c 26.748, α 90.0, β 90.0, γ 120.0
Tc 18f 0.823 0.776 0.121
Tc 18f 0.768 0.949 0.042
Pt 6c 0.333 0.667 0.042
Pt 18f 0.575 0.710 0.208
Pt 18f 0.623 0.527 0.042
Pt 6c 0.000 0.000 0.205
Tc has 12 neighbours at 2.58–2.95 Å; Pt has 12 neighbours at 2.70–2.89 Å.

The lowest states of the two searches for Tc5Pt8, in the potential:
group  atoms  Å³/atom  meV/atom
P1        26    14.69       0.0
P1        13    14.69       0.4
P1        13    14.69       0.4
P1        26    14.69       0.7
I4/m      13    14.66       1.7
I4/m      13    14.66       1.7
Cm        13    14.68       4.5
Cm        13    14.69       7.6
Cm        13    14.69       7.6
P1        26    14.68       8.2
I4/m      13    14.66       8.4
P1        26    14.67      10.5

The lowest of them:
P1; a 6.136, b 6.146, c 10.658, α 93.3, β 93.3, γ 107.3
Tc 0.800 0.637 0.850
Tc 0.201 0.674 0.959
Tc 0.351 0.602 0.739
Tc 0.952 0.567 0.631
Tc 0.164 0.921 0.776
Tc 0.297 0.134 0.349
Tc 0.478 0.802 0.312
Tc 0.848 0.099 0.238
Tc 0.447 0.059 0.131
Tc 0.664 0.426 0.272
Pt 0.558 0.258 0.701
Pt 0.982 0.296 0.814
Pt 0.321 0.861 0.544
Pt 0.585 0.971 0.892
Pt 0.137 0.218 0.585
Pt 0.399 0.331 0.927
Pt 0.748 0.896 0.663
Pt 0.019 0.014 0.007
Pt 0.061 0.758 0.199
Pt 0.705 0.173 0.464
Pt 0.820 0.367 0.045
Pt 0.086 0.477 0.387
Pt 0.629 0.715 0.088
Pt 0.894 0.825 0.426
Pt 0.250 0.401 0.161
Pt 0.518 0.517 0.502
Tc has 12 neighbours at 2.56–2.88 Å; Pt has 12 neighbours at 2.66–2.88 Å.

The lowest states of the two searches for Tc2Pt, in the potential:
group  atoms  Å³/atom  meV/atom
P21/m     12    14.36       0.0
P21/m     18    14.36      10.5
P21/m     12    14.35      11.5
Pm        24    14.37      11.7
P21/m     12    14.35      12.6
P21/m     18    14.36      13.7
P21/m     24    14.37      16.1
Pm        24    14.37      18.0
Cmcm       6    14.37      19.0
Pm        18    14.36      20.1
Pm        18    14.36      21.6
Pm        18    14.37      21.8

The lowest of them:
P21/m; a 5.518, b 4.383, c 7.265, α 90.0, β 101.3, γ 90.0
Tc 2e 0.392 0.750 0.553
Tc 2e 0.943 0.250 0.784
Tc 2e 0.786 0.250 0.108
Tc 2e 0.733 0.750 0.892
Pt 2e 0.891 0.750 0.557
Pt 2e 0.555 0.750 0.219
Tc has 12 neighbours at 2.65–2.86 Å; Pt has 12 neighbours at 2.71–2.81 Å.

The lowest states of the two searches for Tc3Pt, in the potential:
group    atoms  Å³/atom  meV/atom
P63/mmc      8    14.32       0.0
P63/mmc      8    14.32       0.0
Cmcm        16    14.34      26.7
Pm          32    14.33      30.4
Pmmn         8    14.31      33.2
Pmmn         8    14.31      33.2
P21/m       32    14.32      35.4
P1          32    14.33      37.2
Pm          24    14.32      37.6
Cm          32    14.33      39.0
C2          32    14.34      39.3
Cm          24    14.33      43.2

The lowest of them:
P63/mmc; a 5.499, b 5.499, c 4.374, α 90.0, β 90.0, γ 120.0
Tc 6h 0.160 0.840 0.750
Pt 2c 0.333 0.667 0.250
Tc has 12 neighbours at 2.63–2.87 Å; Pt has 12 neighbours at 2.74–2.75 Å.

The lowest states of the two searches for Gd2Pt9, in the potential:
group  atoms  Å³/atom  meV/atom
P21/m     44    17.62       0.0
Ima2      44    17.63       1.7
Ama2      44    17.67       3.2
C2/m      22    17.92       5.8
P21       44    17.44      18.0
P1        22    17.35      19.8
P2/m      22    16.64      24.2
Cmce      22    17.21      24.9
P-1       22    17.19      29.1
P-1       22    17.32      30.0
Amm2      22    16.66      32.9
Amm2      22    16.66      37.8

The lowest of them:
P21/m; a 5.265, b 8.825, c 16.832, α 90.0, β 97.7, γ 90.0
Gd 4f 0.554 0.960 0.602
Gd 4f 0.181 0.497 0.863
Pt 2e 0.269 0.750 0.139
Pt 2e 0.640 0.250 0.275
Pt 2e 0.655 0.750 0.865
Pt 2e 0.340 0.250 0.739
Pt 2e 0.969 0.250 0.415
Pt 2e 0.340 0.750 0.469
Pt 2e 0.475 0.250 0.988
Pt 4f 0.272 0.000 0.045
Pt 2e 0.180 0.250 0.578
Pt 2c 0.000 0.500 0.500
Pt 2e 0.014 0.750 0.991
Pt 4f 0.637 0.002 0.774
Pt 2e 0.868 0.750 0.730
Pt 4f 0.091 0.497 0.676
Pt 2e 0.176 0.750 0.297
Gd has 15 neighbours at 2.90–3.70 Å; Pt has 7 to 13 neighbours at 2.60–3.76 Å, not counting longer bonds.

The lowest states of the two searches for Gd3Pt13, in the potential:
group  atoms  Å³/atom  meV/atom
P-6       16    17.57       0.0
Cm        16    17.52      12.8
Cm        16    17.52      12.8
Cm        16    17.52      15.7
Cm        16    17.52      15.7
R3m       16    17.60      16.5
R3m       16    17.60      16.5
P-6m2     16    17.39      17.5
P-6m2     16    17.39      17.5
P1        32    17.57      18.2
P1        32    17.48      21.0
P1        16    17.47      24.4

The lowest of them:
P-6; a 8.941, b 8.941, c 4.060, α 90.0, β 90.0, γ 120.0
Gd 3j 0.599 0.025 0.000
Pt 3k 0.175 0.466 0.500
Pt 3j 0.234 0.999 0.000
Pt 3k 0.173 0.170 0.500
Pt 3k 0.814 0.294 0.500
Pt 1c 0.333 0.667 0.000
Gd has 16 neighbours at 2.88–4.06 Å; Pt has 9 to 12 neighbours at 2.61–3.31 Å.

The lowest states of the two searches for Gd2Pt7, in the potential:
group  atoms  Å³/atom  meV/atom
C2/c      18    17.64       0.0
C2/c      18    17.64       0.0
C2/m       9    17.63       0.9
C2/m       9    17.63       0.9
R3m       18    17.90      16.8
R-3m      18    18.08      17.8
R-3m      18    18.08      17.8
C2        18    17.80      29.0
Cm        18    17.80      29.0
C2/m       9    18.23      32.8
C2/m       9    18.23      32.8
P3m1      18    17.94      42.1

The lowest of them:
C2/c; a 5.249, b 9.104, c 13.404, α 90.0, β 97.6, γ 90.0
Gd 8f 0.550 0.089 0.387
Pt 8f 0.750 0.333 0.251
Pt 4e 0.000 0.083 0.250
Pt 8f 0.559 0.419 0.423
Pt 8f 0.939 0.254 0.077
Gd has 16 neighbours at 3.04–3.63 Å; Pt has 9 or 12 neighbours at 2.62–3.23 Å.

The lowest of them:
Cmcm; a 3.966, b 14.059, c 8.494, α 90.0, β 90.0, γ 90.0
Gd 4c 0.000 0.067 0.250
Pt 4b 0.500 0.000 0.500
Pt 8f 0.500 0.189 0.413
Pt 8f 0.500 0.382 0.408
Pt 4c 0.500 0.212 0.750
Gd has 15 neighbours at 2.93–3.97 Å; Pt has 10 or 11 neighbours at 2.69–3.11 Å.

The lowest states of the two searches for GdPt7, in the potential:
group  atoms  Å³/atom  meV/atom
Cm        16    17.29       0.0
Cc        32    17.29       0.0
P1        32    17.06       4.7
C2/m      32    17.31       5.3
Cm        16    17.33       7.3
Cm        16    17.33       7.3
P1        32    17.29       7.6
P1        32    17.18      11.7
P-1       16    17.06      12.3
R3m       16    17.30      12.4
P1        16    17.28      13.1
C2/m      16    17.29      13.9

The lowest of them:
Cm; a 9.278, b 5.357, c 11.233, α 90.0, β 97.6, γ 90.0
Gd 2a 0.965 0.000 0.783
Gd 2a 0.027 0.000 0.168
Pt 4b 0.690 0.247 0.618
Pt 2a 0.438 0.000 0.614
Pt 2a 0.055 0.000 0.420
Pt 4b 0.308 0.249 0.405
Pt 2a 0.561 0.000 0.408
Pt 2a 0.698 0.000 0.205
Pt 2a 0.304 0.000 0.812
Pt 4b 0.251 0.750 0.008
Pt 2a 0.501 0.000 0.008
Pt 2a 0.634 0.000 0.814
Pt 2a 0.367 0.000 0.205
Gd has 13 or 19 neighbours at 2.81–4.28 Å; Pt has 9 to 13 neighbours at 2.64–3.81 Å.
